# A search for the first reaction for S1: KAsPo3

Its self-consistent runs, the preliminary ones and those for corrections included. Energies and band edges depend on the cutoff and k-points, and different programs and functionals share no zero. More runs aren't shown, and the results use them
| Program | Functional | Cutoff (eV) | Cell | Å³/atom | k-points | Energy (eV) | Pressure (GPa) | Largest force (eV/Å) |
| --- | --- | --- | --- | --- | --- | --- | --- | --- |
| VASP | r2scan+rvv10 (spin) | 500 | Al10O16 | 9.125 | 8 | −240.58110 |  | 0.3450 |
| VASP | r2scan+rvv10 (spin) | 600 | Al10O16 | 9.067 | 8 | −240.60409 | 0.069 | 0.0064 |
| VASP | r2scan+rvv10 | 500 | Al10O16 | 9.067 | 10 | −240.20848 |  | 0.4661 |
| VASP | r2scan+rvv10 (spin) | 500 | Al10O16 | 9.067 | 10 | −240.61186 |  | 0.0063 |
| VASP | r2scan+rvv10 (spin) | 500 | Al10O16 | 9.067 | 10 | −240.59540 |  | 0.0712 |
| VASP | r2scan+rvv10 (spin) | 500 | Al10O16 | 9.067 | 18 | −240.40146 |  | 0.2677 |
| VASP | r2scan+rvv10 (spin) | 600 | Al10O16 | 9.067 | 24 | −240.60616 | 0.078 | 0.0062 |
| VASP | r2scan+rvv10 (spin) | 500 | Al4O6 | 8.514 | 13 | −95.09788 |  | 0.0292 |
| VASP | r2scan+rvv10 | 600 | Al4O6 | 8.441 | 10 | −95.10422 | 0.030 | 0.0027 |
| VASP | r2scan+rvv10 | 600 | Al4O6 | 8.441 | 32 | −95.10554 | 0.064 | 0.0028 |
| VASP | r2scan+rvv10 (spin) | 500 | Al4O6 | 9.364 | 20 | −94.79500 |  | 0.0631 |
| VASP | r2scan+rvv10 | 600 | Al4O6 | 9.300 | 13 | −94.79479 | 0.026 | 0.0050 |
| VASP | r2scan+rvv10 | 600 | Al4O6 | 9.300 | 69 | −94.79678 | 0.013 | 0.0050 |
| VASP | r2scan+rvv10 (spin) | 500 | Al16O24 | 8.998 | 8 | −379.15759 |  | 0.0680 |
| VASP | r2scan+rvv10 | 600 | Al16O24 | 8.921 | 6 | −379.18509 | −0.019 | 0.0153 |
| VASP | r2scan+rvv10 | 600 | Al16O24 | 8.921 | 18 | −379.18873 | 0.033 | 0.0154 |
| VASP | r2scan+rvv10 (spin) | 500 | Al1As1 | 22.910 | 10 | −22.15763 |  | 0.0000 |
| VASP | r2scan+rvv10 | 600 | Al1As1 | 22.750 | 8 | −22.08535 | −0.027 | 0.0000 |
| VASP | r2scan+rvv10 | 600 | Al1As1 | 22.750 | 22 | −22.18988 | −0.251 | 0.0000 |
| VASP | r2scan+rvv10 (spin) | 500 | K2Al22O34 | 10.652 | 4 | −550.91087 |  | 0.0765 |
| VASP | r2scan+rvv10 | 600 | K2Al22O34 | 10.560 | 3 | −550.91784 | 0.015 | 0.0062 |
| VASP | r2scan+rvv10 | 600 | K2Al22O34 | 10.560 | 12 | −550.92272 | 0.005 | 0.0052 |
| VASP | r2scan+rvv10 (spin) | 500 | K2Po6As2 | 46.020 | 7 | −400.02011 |  | 0.1887 |
| VASP | r2scan+rvv10 | 600 | K2Po6As2 | 40.592 | 6 | −400.19285 | 0.002 | 0.0478 |
| VASP | r2scan+rvv10 | 600 | K2Po6As2 | 40.441 | 6 | −400.19555 | 0.017 | 0.0174 |
| VASP | r2scan+rvv10 | 600 | K2Po6As2 | 40.483 | 7 | −400.48524 | −0.053 | 0.0113 |
| VASP | r2scan+rvv10 | 600 | K2Po6As2 | 41.404 | 7 | −400.26309 | −0.007 | 0.0199 |
| VASP | r2scan+rvv10 | 600 | K2Po6As2 | 40.372 | 7 | −400.48749 | 0.017 | 0.0195 |
| VASP | r2scan+rvv10 | 600 | K2Po6As2 | 39.106 | 20 | −400.56312 | −0.024 | 0.0226 |
| VASP | r2scan+rvv10 | 600 | K2Po6As2 | 39.106 | 22 | −400.64998 | −0.063 | 0.1424 |
| VASP | r2scan+rvv10 | 600 | K2Po6As2 | 39.103 | 22 | −400.68605 | 0.005 | 0.0070 |
| VASP | r2scan+rvv10 (spin) | 500 | K2Al22O34 | 10.676 | 6 | −550.90382 |  | 0.0773 |
| VASP | r2scan+rvv10 | 600 | K2Al22O34 | 10.560 | 4 | −550.91744 | 0.028 | 0.0183 |
| VASP | r2scan+rvv10 | 600 | K2Al22O34 | 10.560 | 12 | −550.92237 | 0.007 | 0.0192 |
